# Local structure and the atoms' vibrations: ErAs3O9, polymorph S6

The nominal charges in ErAs3O9 are Er +3, As +5 and O -2.

Local structure and the atoms' vibrations of polymorph S6: near contacts, from the learned potential's harmonic phonons
| Pair | Contacts in the primitive cell | Mean length (Å) | Static variance (Å²) | Thermal σ² at 20 K (Å²) | At 300 K | Range of lengths (Å) | Range of σ² at 300 K |
| --- | --- | --- | --- | --- | --- | --- | --- |
| As–O | 72 | 1.826 | 0.0018 | 0.0022 | 0.0027 | 1.765 to 1.869 | 0.0021 to 0.0033 |
| Er–O | 24 | 2.277 | 0.0000 | 0.0025 | 0.0045 | 2.269 to 2.285 | 0.0044 to 0.0046 |

The atoms' vibrations in S6, where β is the reduced partition function ratio for a nominal isotope one unit heavier than the element's mean mass
| Element | Kinetic energy at 300 K (meV) | Mean force constant (N/m) | 1000 ln β per mass unit at 300 K | At 600 K |
| --- | --- | --- | --- | --- |
| O | 59.39 | 302 | 46.90 | 13.02 |
| As | 48.58 | 648 | 5.00 | 1.35 |
| Er | 40.27 | 204 | 0.34 | 0.09 |

Limits and warnings
The motion is harmonic, so the peaks are symmetric. These values have no error bar of their own. In a shaken cell the potential's harmonic forces are 1.03 times r²SCAN+rVV10's, and σ² goes as the inverse square root of that ratio when cold and as its inverse when hot.
No separate long-range electric term is added to the phonons, so the splitting of longitudinal from transverse optical modes is missing at Γ and rough near it.

Wall time and hardware
The phonons, the pair distributions and the neutron spectra together, in the learned potential, for S6 (52 atoms in the cell): 111 s on one H100 and 20 CPU cores, both shared with up to five other calculations.
